# Phonons of KTl in DFT: Cs7K6Rb7Tl7N9

Calculated with VASP (r²SCAN+rVV10) and phonopy.

## The displacements

| Run | Atom | Displacement (Å) | Energy above the undisplaced cell (meV) | Restoring force over displacement (eV/Å²) | Electronic steps |
| --- | --- | --- | --- | --- | --- |
| 1 | K 1 | 0.0115 −0.0113 0.0118 | 0.28 | 1.091 | 9 |
| 2 | K 1 | −0.0115 0.0113 0.0118 | 0.17 | 1.135 | 9 |
| 3 | K 9 | 0.0115 −0.0113 0.0118 | 0.18 | 1.232 | 11 |
| 4 | K 9 | 0.0115 0.0113 0.0118 | 0.14 | 1.074 | 9 |
| 5 | K 17 | 0.0115 −0.0113 0.0118 | 0.39 | 1.536 | 9 |
| 6 | K 17 | 0.0115 0.0113 0.0118 | 0.39 | 1.003 | 9 |
| 7 | Tl 25 | 0.0115 −0.0113 0.0118 | 0.18 | 3.543 | 9 |
| 8 | Tl 25 | 0.0115 0.0113 0.0118 | −0.00 | 3.236 | 9 |
| 9 | Tl 33 | 0.0115 −0.0113 0.0118 | 0.56 | 3.085 | 9 |
| 10 | Tl 33 | 0.0115 0.0113 0.0118 | 0.42 | 1.803 | 11 |
| 11 | Tl 33 | −0.0115 0.0113 0.0118 | 0.99 | 4.073 | 11 |
| 12 | K 1 | −0.0115 0.0113 −0.0118 | 0.18 | 1.141 | 11 |
| 13 | K 1 | 0.0115 −0.0113 −0.0118 | 0.28 | 1.127 | 9 |
| 14 | K 9 | −0.0115 0.0113 −0.0118 | 0.33 | 1.241 | 11 |
| 15 | K 9 | −0.0115 −0.0113 −0.0118 | 0.30 | 1.070 | 8 |
| 16 | K 17 | −0.0115 0.0113 −0.0118 | 0.23 | 1.532 | 9 |
| 17 | K 17 | −0.0115 −0.0113 −0.0118 | 0.02 | 0.955 | 10 |
| 18 | Tl 25 | −0.0115 0.0113 −0.0118 | 1.23 | 3.415 | 9 |
| 19 | Tl 25 | −0.0115 −0.0113 −0.0118 | 1.29 | 3.164 | 9 |
| 20 | Tl 33 | −0.0115 0.0113 −0.0118 | 0.66 | 2.974 | 9 |
| 21 | Tl 33 | −0.0115 −0.0113 −0.0118 | 0.30 | 1.755 | 9 |
| 22 | Tl 33 | 0.0115 −0.0113 −0.0118 | 0.67 | 4.171 | 9 |

## The run that the report quotes

```
DAV:   3    -0.146638748776E+04   -0.71459E-02   -0.18287E-01  8016   0.205E+00    0.136E+00
DAV:   4    -0.146639471174E+04   -0.72240E-02   -0.18582E-02  8448   0.684E-01    0.610E-01
DAV:   5    -0.146639556794E+04   -0.85620E-03   -0.34245E-03  7288   0.355E-01    0.173E-01
DAV:   6    -0.146639566039E+04   -0.92447E-04   -0.55684E-04  7800   0.135E-01    0.837E-02
DAV:   7    -0.146639571468E+04   -0.54291E-04   -0.96977E-05  7704   0.436E-02    0.142E-02
DAV:   8    -0.146639572053E+04   -0.58476E-05   -0.71407E-06  4856   0.186E-02    0.782E-03
DAV:   9    -0.146639572045E+04    0.79046E-07   -0.17974E-06  3440   0.809E-03
   1 F= -.14663957E+04 E0= -.14663957E+04  d E =-.978643E-13
```

```
  FREE ENERGIE OF THE ION-ELECTRON SYSTEM (eV)
  ---------------------------------------------------
  free  energy   TOTEN  =     -1466.39572045 eV

  energy  without entropy=    -1466.39572045  energy(sigma->0) =    -1466.39572045
 POSITION                                       TOTAL-FORCE (eV/Angst)
 -----------------------------------------------------------------------------------
      3.87229     10.95844     13.86292         0.000357      0.004443      0.000190
     11.61687      3.36743     13.86292         0.000033      0.003894      0.000063
      3.87229      4.22357      9.90208        -0.000290     -0.003875     -0.000448
      3.87229      4.22357     17.82375         0.005881     -0.011536     -0.004346
     -3.87229      4.22357      9.90208         0.000040     -0.004322     -0.000188
      3.87229     -3.36743      9.90208        -0.000180     -0.004267     -0.000086
      3.87229      3.36743      5.94125        -0.000074      0.004201      0.000181
      3.87229      3.36743     13.86292         0.000940      0.003556      0.001680
     -4.95504      7.59101      7.92167         0.008850      0.001952      0.000889
      2.78954      0.00000      7.92167         0.005937      0.000115     -0.000090
     -2.78954      7.59101     11.88250        -0.005560      0.001157     -0.001955
      4.95504     -0.00000     11.88250        -0.005978     -0.000210     -0.000199
      4.95504      7.59101      7.92167        -0.006172     -0.000285     -0.000199
      4.95504      7.59101     15.84333        -0.006012      0.000032     -0.000041
      2.78954      7.59101     11.88250         0.005816     -0.000005     -0.000339
     10.53411      0.00000     11.88250         0.006035     -0.000362      0.000411
     -0.00000      3.04358      8.51474         0.000250     -0.004846     -0.012126
      7.74458     -4.54742      8.51474        -0.000060     -0.005141     -0.011712
      0.00000      4.54742     12.47557         0.000050      0.005222     -0.011888
      7.74458     -3.04358     12.47557         0.000429      0.005364     -0.011204
     -0.00000     10.63459     11.28943        -0.002917     -0.006934      0.007821
      7.74458      3.04358     11.28943         0.000083     -0.005089      0.011460
     -0.00000     12.13843     15.25026        -0.000218      0.005212      0.011616
      7.74458      4.54742     15.25026        -0.001001      0.004748      0.012633
     -0.00000      8.17266     14.07859        -0.000094      0.005304      0.048981
      7.74458      0.58165     14.07859         0.026025     -0.011182      0.019325
      7.74458      7.00935     18.03943         0.000288     -0.004871      0.049133
      7.74458      7.00935     10.11776        -0.000109     -0.005215      0.049159
      0.00000      7.00935      9.68641         0.013764     -0.020101     -0.040117
      7.74458     -0.58165      9.68641         0.000105     -0.005150     -0.049396
     -0.00000      0.58165     13.64724        -0.000078      0.004891     -0.049073
      0.00000      0.58165      5.72557        -0.000185      0.005099     -0.049342
      5.99304      1.61277     16.35016        -0.051175      0.050398      0.029285
      5.98150      1.62407      8.44029         0.004330     -0.005178     -0.004479
      1.76308     -1.62407      4.47946        -0.004582      0.005091     -0.004785
      1.76308     -1.62407     12.40112        -0.004428      0.005230     -0.004835
      5.98150     -1.62407      7.40304         0.004359      0.005236      0.004753
     -1.76308      5.96693      7.40304         0.004789     -0.008388      0.001733
      1.76308      1.62407      3.44221        -0.005027     -0.005303      0.005140
      1.76308      1.62407     11.36388        -0.004387     -0.005291      0.004656
      1.76308      5.96693     15.32471        -0.004249      0.004991      0.004565
      1.76308      5.96693      7.40304        -0.003504      0.003434      0.002144
      5.98150      9.21508     11.36388         0.004877     -0.005638      0.004840
      5.98150      9.21508     19.28554         0.004763     -0.005358      0.004816
      9.50766      1.62407     16.36196         0.003415     -0.005803     -0.003787
      1.76308      9.21508     16.36196        -0.004423     -0.005269     -0.004986
      5.98150      5.96693     12.40112         0.004619      0.005121     -0.004916
      5.98150      5.96693     20.32279         0.004671      0.004928     -0.004936
 -----------------------------------------------------------------------------------
    total drift:                                0.000315      0.000042      0.000097
```

## Frequencies at the wave vectors that the supercell holds, in THz

(0.500, 0.500, 0.500): 0.44 0.44 0.53 0.53 0.68 0.68 0.69 0.69 0.83 0.83 1.00 1.00 1.03 1.03 1.04 1.04 1.28 1.28 1.33 1.33 1.61 1.61 1.80 1.80 1.84 1.84 1.91 1.91 2.00 2.00 2.06 2.06 2.11 2.11 2.26 2.26 2.27 2.27 2.29 2.29 2.37 2.37 2.43 2.43 2.55 2.55 2.66 2.66 2.75 2.75 2.76 2.76 2.79 2.79 2.80 2.80 3.06 3.06 3.10 3.10 3.17 3.17 3.39 3.39 3.46 3.46 3.49 3.49 3.58 3.58 3.61 3.61
